# A search for the full decomposition for F1-1: Cs6KTlZn6Au4Cl24

Its self-consistent runs, the preliminary ones and those for corrections included. Energies and band edges depend on the cutoff and k-points, and different programs and functionals share no zero
| Program | Functional | Cutoff (eV) | Cell | Å³/atom | k-points | Energy (eV) | Pressure (GPa) | Largest force (eV/Å) |
| --- | --- | --- | --- | --- | --- | --- | --- | --- |
| VASP | r2scan+rvv10 (spin) | 500 | Zn2Cl4 | 25.103 | 9 | −48.35465 |  | 0.0383 |
| VASP | r2scan+rvv10 | 600 | Zn2Cl4 | 23.560 | 6 | −48.38717 | 0.018 | 0.0022 |
| VASP | r2scan+rvv10 | 600 | Zn2Cl4 | 23.560 | 24 | −48.38867 | 0.075 | 0.0025 |
| VASP | r2scan+rvv10 (spin) | 500 | Cs2Au2Cl6 | 30.196 | 5 | −198.73638 |  | 0.2678 |
| VASP | r2scan+rvv10 | 600 | Cs2Au2Cl6 | 29.580 | 5 | −198.77892 | −0.001 | 0.0015 |
| VASP | r2scan+rvv10 | 600 | Cs2Au2Cl6 | 29.580 | 13 | −198.85752 | −0.034 | 0.1180 |
| VASP | r2scan+rvv10 | 600 | Cs2Au2Cl6 | 29.580 | 12 | −198.86251 | −0.042 | 0.1348 |
| VASP | r2scan+rvv10 (spin) | 500 | Cs2Zn2Cl6 | 27.883 | 6 | −122.31096 |  | 0.0456 |
| VASP | r2scan+rvv10 | 600 | Cs2Zn2Cl6 | 26.626 | 6 | −122.35594 | −0.039 | 0.0017 |
| VASP | r2scan+rvv10 | 600 | Cs2Zn2Cl6 | 26.626 | 15 | −122.35712 | 0.038 | 0.0005 |
| VASP | r2scan+rvv10 (spin) | 500 | K8Zn4Cl16 | 28.764 | 5 | −245.38208 |  | 0.0529 |
| VASP | r2scan+rvv10 | 600 | K8Zn4Cl16 | 27.341 | 3 | −245.51656 | 0.041 | 0.0111 |
| VASP | r2scan+rvv10 | 600 | K8Zn4Cl16 | 27.341 | 12 | −245.51984 | 0.087 | 0.0106 |
| VASP | r2scan+rvv10 (spin) | 500 | Zn2Tl4Cl8 | 29.852 | 8 | −291.70946 |  | 0.0364 |
| VASP | r2scan+rvv10 | 600 | Zn2Tl4Cl8 | 27.690 | 6 | −291.87777 | 0.032 | 0.0047 |
| VASP | r2scan+rvv10 | 600 | Zn2Tl4Cl8 | 27.720 | 6 | −291.87787 | −0.008 | 0.0012 |
| VASP | r2scan+rvv10 | 600 | Zn2Tl4Cl8 | 27.720 | 22 | −291.87077 | 0.061 | 0.0032 |
| VASP | r2scan+rvv10 (spin) | 500 | Cs20Au12 | 45.012 | 3 | −1126.05684 |  | 0.1807 |
| VASP | r2scan+rvv10 (spin) | 600 | Cs20Au12 | 44.569 | 4 | −1126.79469 | 0.003 | 0.0156 |
| VASP | r2scan+rvv10 (spin) | 600 | Cs20Au12 | 44.617 | 4 | −1126.79485 | 0.004 | 0.0205 |
| VASP | r2scan+rvv10 (spin) | 500 | Cs20Au12 | 44.569 | 6 | −1126.56109 |  | 0.0134 |
| VASP | r2scan+rvv10 | 500 | Cs20Au12 | 44.569 | 6 | −1126.56108 |  | 0.0103 |
| VASP | r2scan+rvv10 | 600 | Cs20Au12 | 44.569 | 9 | −1126.62618 | 0.017 | 0.0147 |
| VASP | r2scan+rvv10 (spin) | 500 | Cs1Au1 | 39.278 | 8 | −76.32737 |  | 0.0000 |
| VASP | r2scan+rvv10 | 600 | Cs1Au1 | 37.021 | 8 | −76.34433 | −0.009 | 0.0000 |
| VASP | r2scan+rvv10 | 600 | Cs1Au1 | 37.021 | 19 | −76.34785 | −0.044 | 0.0000 |
| VASP | r2scan+rvv10 (spin) | 500 | Cs12Tl12 | 48.691 | 5 | −951.09213 |  | 0.2250 |
| VASP | r2scan+rvv10 | 600 | Cs12Tl12 | 46.493 | 5 | −951.25205 | 0.006 | 0.0216 |
| VASP | r2scan+rvv10 | 600 | Cs12Tl12 | 46.493 | 8 | −951.22345 | −0.009 | 0.0250 |
| VASP | r2scan+rvv10 (spin) | 500 | K2Zn26 | 15.976 | 3 | −239.53468 |  | 0.0368 |
| VASP | r2scan+rvv10 | 600 | K2Zn26 | 15.712 | 3 | −239.54950 | 0.123 | 0.0009 |
| VASP | r2scan+rvv10 (spin) | 500 | K2Zn26 | 15.712 | 8 | −239.97865 |  | 0.0640 |
| VASP | r2scan+rvv10 | 500 | K2Zn26 | 15.712 | 8 | −239.97867 |  | 0.0632 |
| VASP | r2scan+rvv10 | 600 | K2Zn26 | 15.712 | 10 | −240.02928 | 0.453 | 0.0643 |
| VASP | r2scan+rvv10 (spin) | 500 | Cs4K6Au8 | 36.142 | 6 | −554.65575 |  | 0.0502 |
| VASP | r2scan+rvv10 | 600 | Cs4K6Au8 | 35.511 | 8 | −554.70285 | 0.001 | 0.0087 |
| VASP | r2scan+rvv10 (spin) | 500 | Cs4K6Au8 | 35.511 | 15 | −554.66659 |  | 0.0362 |
| VASP | r2scan+rvv10 | 500 | Cs4K6Au8 | 35.511 | 15 | −554.66662 |  | 0.0316 |
| VASP | r2scan+rvv10 | 600 | Cs4K6Au8 | 35.511 | 26 | −554.70881 | 0.001 | 0.0262 |
| VASP | r2scan+rvv10 (spin) | 500 | Cs12Au8 | 46.103 | 4 | −715.33899 |  | 0.0731 |
| VASP | r2scan+rvv10 | 600 | Cs12Au8 | 45.979 | 8 | −715.36232 | 0.002 | 0.0032 |
| VASP | r2scan+rvv10 (spin) | 500 | Cs12Au8 | 45.979 | 14 | −715.28671 |  | 0.0157 |
| VASP | r2scan+rvv10 | 500 | Cs12Au8 | 45.979 | 14 | −715.28672 |  | 0.0154 |
| VASP | r2scan+rvv10 | 600 | Cs12Au8 | 45.979 | 19 | −715.33449 | −0.029 | 0.0194 |
| VASP | r2scan+rvv10 (spin) | 500 | Cs19K2 | 110.719 | 3 | −514.62764 |  | 0.0243 |
| VASP | r2scan+rvv10 (spin) | 600 | Cs19K2 | 112.403 | 3 | −514.85055 | 0.003 | 0.0040 |
| VASP | r2scan+rvv10 | 500 | Cs19K2 | 112.403 | 6 | −514.90749 |  | 0.0176 |
| VASP | r2scan+rvv10 (spin) | 500 | Cs19K2 | 112.403 | 6 | −515.24280 |  | 0.0165 |
| VASP | r2scan+rvv10 (spin) | 500 | Cs19K2 | 112.403 | 6 | −515.24253 |  | 0.0174 |
| VASP | r2scan+rvv10 (spin) | 500 | Cs4K1Au5 | 36.734 | 6 | −363.46570 |  | 0.0355 |
| VASP | r2scan+rvv10 | 600 | Cs4K1Au5 | 35.190 | 6 | −363.47064 | 0.033 | 0.0023 |
| VASP | r2scan+rvv10 | 600 | Cs4K1Au5 | 35.135 | 6 | −363.52711 | 0.012 | 0.0046 |
| VASP | r2scan+rvv10 | 600 | Cs4K1Au5 | 35.135 | 12 | −363.50309 | 0.083 | 0.0079 |
| VASP | r2scan+rvv10 (spin) | 500 | Cs16Zn2Tl20 | 46.351 | 3 | −1496.61614 |  | 0.4134 |
| VASP | r2scan+rvv10 | 600 | Cs16Zn2Tl20 | 44.972 | 3 | −1497.00145 | 0.017 | 0.0233 |
| VASP | r2scan+rvv10 | 600 | Cs16Zn2Tl20 | 44.972 | 7 | −1497.13779 | 0.050 | 0.0187 |
| VASP | r2scan+rvv10 | 600 | Cs16Zn2Tl20 | 44.972 | 6 | −1497.15411 | 0.047 | 0.0186 |
| VASP | r2scan+rvv10 (spin) | 500 | Au4Cs5 | 41.638 | 9 | −331.60765 |  | 0.0634 |
| VASP | r2scan+rvv10 | 600 | Au4Cs5 | 40.234 | 9 | −331.64724 | 0.033 | 0.0088 |
| VASP | r2scan+rvv10 (spin) | 500 | Au4Cs5 | 40.234 | 23 | −331.65149 |  | 0.0155 |
| VASP | r2scan+rvv10 | 500 | Au4Cs5 | 40.234 | 23 | −331.65149 |  | 0.0168 |
| VASP | r2scan+rvv10 | 600 | Au4Cs5 | 40.234 | 41 | −331.66588 | 0.013 | 0.0177 |
| VASP | r2scan+rvv10 (spin) | 500 | Cs5K1Au4 | 47.365 | 6 | −339.73863 |  | 0.0456 |
| VASP | r2scan+rvv10 (spin) | 600 | Cs5K1Au4 | 45.590 | 6 | −339.78309 | 0.015 | 0.0091 |
| VASP | r2scan+rvv10 | 500 | Cs5K1Au4 | 45.590 | 15 | −339.76277 |  | 0.0337 |
| VASP | r2scan+rvv10 (spin) | 500 | Cs5K1Au4 | 45.590 | 15 | −339.78064 |  | 0.0402 |
| VASP | r2scan+rvv10 (spin) | 500 | Cs5K1Au4 | 45.590 | 15 | −339.78065 |  | 0.0399 |
| VASP | r2scan+rvv10 (spin) | 600 | Cs5K1Au4 | 45.590 | 20 | −339.79397 | 0.035 | 0.0357 |
| VASP | r2scan+rvv10 (spin) | 600 | Cs5K1Au4 | 45.590 | 20 | −339.79397 | 0.038 | 0.0348 |
